# Excerpts of the magnetic runs: MnAg2B12O21 (part 2 of 3)

These runs are our DFT code's, and start from VASP's structure. Unless another functional is named they are based on r²SCAN, with a Hubbard U where the polymorph has one.

The nominal charges in MnAg2B12O21 are Mn +2, Ag +2, B +3 and O -2.

Occupation-matrix control in r²SCAN+U, polymorph S2, Ag with 10 electrons: 1 of 1 starts converged (the shell has 1 high-spin filling), and the lowest 1 are listed
start                                     above lowest (eV an ion)  gap (eV)  moments (μB)
↑ z2 xz yz x2-y2 xy, ↓ z2 xz yz x2-y2 xy  0.0000                    1.16      O |m| 0.00 to 0.17 Mn +3.17 Ag -0.00,-0.00

U-ramping in r²SCAN+U, polymorph S2
share of U  E (eV)        gap (eV)
0           -32957.46155  0.974
0.1         -32957.02095  1.166
0.2         -32956.59226  1.338
0.4         -32955.77174  1.591
0.6         -32955.00497  1.495
0.8         -32954.29813  1.325
1           -32953.6546   1.164

The routes to the ground state at that U, polymorph S2. Each is named for its start, which the run is free to leave. The fillings tried have the nominal charge's count of electrons, or one within an electron of it. Where none of them beat the state that the search began with, an element's lowest filling is that state's
route                          E (eV)       gap (eV)  moments (μB)
lowest of all                  -32953.6546  1.164     O |m| 0.00 to 0.17 Mn +3.17 Ag -0.00,-0.00
each element's lowest filling  -32953.6546  1.163     O |m| 0.00 to 0.17 Mn +3.17 Ag -0.00,-0.00
Our code's search              -32953.6546  1.164     O |m| 0.00 to 0.17 Mn +3.17 Ag -0.00,-0.00
U-ramping                      -32953.6546  1.164     O |m| 0.00 to 0.17 Mn +3.17 Ag -0.00,-0.00

Collinear spin orders in r²SCAN+U, polymorph S2: the lowest 3 of 3, each against parallel spins in its own supercell (rows of the matrix on the primitive cell)
supercell    spins  above parallel (meV a primitive cell)  gap (eV)
100/010/002  ud     0.106                                  0.98
200/010/001  ud     0.343                                  0.98
101/010/002  ud     0.363                                  0.95

The order that is called the lowest from here on, polymorph S2
uu in 100/010/002

Heisenberg fit, E = −Σ J s·s′ over pairs of unit spins within 10.11 Å, polymorph S2: 3 orders, rms energy 0.295 meV, rms miss of an order that is left out 0.063 meV
pair   distance (Å)  pairs a cell  J (meV)         error (meV)
Mn–Mn  4.76–4.76     1             0.174           0.026
Mn–Mn  9.50–9.50     3             not determined
Mn–Mn  9.52–9.52     1             not determined

That rival above the lowest order, polymorph S2. It is the closest among the orders that fit one supercell with the lowest, kept their moments before the hybrid and differ from it in the fitted pairs' alignments. The hybrid's difference is rounded to a hundredth of a meV
functional  meV a primitive cell
r²SCAN+U    0.106
HSE06       0.010

No Monte Carlo for polymorph S2, as the fit doesn't determine the couplings: it has under four orders
range of the orders' energies, a spin, over k_B (K): 4.22

Our DFT code, the lowest of the runs with spin–orbit coupling, polymorph S2. Fully relativistic potentials give this energy a zero of its own.
Our DFT code, high-frequency dielectric response in HSE06, polymorph S2
The run left the spins that it started with, so it sets no share of exact exchange, and the final method is HSE06+D4.

On the structure relaxed in HSE06+D4, polymorph S2 (72 atoms, P-3, 10.061 Å³ an atom). The gaps are between the points of a coarse k-mesh, and so are upper limits
method and order        E (eV)        gap (eV)  net moment (μB)  moments (μB)
HSE06+D4, lowest order  -65800.13872  2.096     6.0              Mn +2.91,+2.91 Ag -0.00,-0.00,-0.00,-0.00

The lowest order's own cell after that relaxation, and its moments over 0.3 μB, polymorph S2
a =   4.7144   0.0303   0.0197  (Å; length 4.715)
b =  -0.0603   9.4189  -0.0068  (Å; length 9.419)
c =  -0.0688   0.0095  16.3124  (Å; length 16.313)
element  fractional position   moment (μB)
Mn       0.9974 0.9993 0.0009  +2.91
Mn       0.9974 0.4993 0.5009  +2.91

Starting structure, polymorph S3, as r²SCAN+rVV10 relaxed it
atoms  volume (Å³ an atom)
36     10.337

Our DFT code, linear response in r²SCAN+U, polymorph S3, in a first state, with U in = Ag 4.0 eV, Mn 4.0 eV, cell repeated 1×1×1
Crystal: 36 atoms, lattice volume = 372.131 Å³
Mn (atom 33 and its equivalents): n₀ = 4.8809, χ₀ = -0.3106 eV⁻¹, χ = -0.1101 eV⁻¹, U = 5.849 eV
Ag (atom 34 and its equivalents): n₀ = 9.9621, χ₀ = -0.0081 eV⁻¹, χ = -0.0075 eV⁻¹, U = 10.031 eV
Ag (atom 35 and its equivalents): n₀ = 9.9668, χ₀ = -0.0068 eV⁻¹, χ = -0.0063 eV⁻¹, U = 10.912 eV

Mean energy of the shell's filled levels (eV), polymorph S3, and the U at which r²SCAN+U meets HSE06: U in + (HSE06 − at U in) / (at U in + 1 − at U in)
element  measured from                      HSE06  at U in  at U in + 1  U (eV)
Ag       the mean of the filled O p levels  3.184  1.566    1.094        0.57

Our DFT code, linear response in r²SCAN+U, polymorph S3, in the lowest state of an earlier search, with U in = Ag 0.57 eV, Mn 5.85 eV, cell repeated 1×1×1
Crystal: 36 atoms, lattice volume = 372.131 Å³
Mn (atom 33 and its equivalents): n₀ = 4.8557, χ₀ = -0.2830 eV⁻¹, χ = -0.1032 eV⁻¹, U = 6.047 eV
Ag (atom 34 and its equivalents): n₀ = 9.9388, χ₀ = -0.0257 eV⁻¹, χ = -0.0212 eV⁻¹, U = 7.454 eV
Ag (atom 35 and its equivalents): n₀ = 9.9470, χ₀ = -0.0210 eV⁻¹, χ = -0.0177 eV⁻¹, U = 7.922 eV

Our DFT code, linear response in r²SCAN+U, polymorph S3, in the lowest state of an earlier search, with U in = Ag 7.69 eV, Mn 6.05 eV, cell repeated 1×1×1
Crystal: 36 atoms, lattice volume = 372.131 Å³
Mn (atom 33 and its equivalents): n₀ = 4.8464, χ₀ = -0.2723 eV⁻¹, χ = -0.1030 eV⁻¹, U = 6.030 eV
Ag (atom 34 and its equivalents): n₀ = 9.9721, χ₀ = -0.0047 eV⁻¹, χ = -0.0044 eV⁻¹, U = 12.111 eV
Ag (atom 35 and its equivalents): n₀ = 9.9752, χ₀ = -0.0040 eV⁻¹, χ = -0.0038 eV⁻¹, U = 12.765 eV

Mean energy of the shell's filled levels (eV), polymorph S3, and the U at which r²SCAN+U meets HSE06: U in + (HSE06 − at U in) / (at U in + 1 − at U in)
element  measured from                      HSE06  at U in  at U in + 1  U (eV)
Ag       the mean of the filled O p levels  3.184  -0.198   -0.68        0.68

Our DFT code, linear response in r²SCAN+U, polymorph S3, in the lowest state of the search below, with U in = Ag 0.68 eV, Mn 6.03 eV, cell repeated 1×1×1
Crystal: 36 atoms, lattice volume = 372.131 Å³
Mn (atom 33 and its equivalents): n₀ = 4.8535, χ₀ = -0.2792 eV⁻¹, χ = -0.1025 eV⁻¹, U = 6.065 eV
Ag (atom 34 and its equivalents): n₀ = 9.9393, χ₀ = -0.0254 eV⁻¹, χ = -0.0210 eV⁻¹, U = 7.487 eV
Ag (atom 35 and its equivalents): n₀ = 9.9474, χ₀ = -0.0207 eV⁻¹, χ = -0.0176 eV⁻¹, U = 7.943 eV

U by element, polymorph S3. The U used comes from the state before the last search, as the mean over that element's sites, and the last column is how far it moves when recalculated in that search's lowest state
element  U used (eV)  from              change (eV)
Ag       0.68         matched to HSE06  7.03
Mn       6.03         linear response   0.04
Ag's change is to a value by linear response, so it mixes two definitions of U

Occupation-matrix control in r²SCAN+U, polymorph S3, Mn with 5 electrons: 5 of 5 starts converged, and the lowest 5 end within 1 meV an ion of each other
above lowest (eV an ion)  gap (eV)  moments (μB)
0.0000                    1.06      Mn +2.90 Ag -0.02,-0.01

Occupation-matrix control in r²SCAN+U, polymorph S3, Ag with 10 electrons: 1 of 1 starts converged (the shell has 1 high-spin filling), and the lowest 1 are listed
start                                     above lowest (eV an ion)  gap (eV)  moments (μB)
↑ z2 xz yz x2-y2 xy, ↓ z2 xz yz x2-y2 xy  0.0000                    1.06      Mn +2.90 Ag -0.02,-0.01

U-ramping in r²SCAN+U, polymorph S3
share of U  E (eV)        gap (eV)
0           -32957.69771  1.671
0.1         -32957.29401  1.624
0.2         -32956.8964   1.576
0.4         -32956.12079  1.468
0.6         -32955.37382  1.346
0.8         -32954.65941  1.21
1           -32953.98264  1.065

The routes to the ground state at that U, polymorph S3. Each is named for its start, which the run is free to leave. The fillings tried have the nominal charge's count of electrons, or one within an electron of it. Where none of them beat the state that the search began with, an element's lowest filling is that state's
route                          E (eV)        gap (eV)  moments (μB)
lowest of all                  -32953.98265  1.061     Mn +2.90 Ag -0.02,-0.01
each element's lowest filling  -32953.98264  1.06      Mn +2.90 Ag -0.02,-0.01
Our code's search              -32953.98265  1.061     Mn +2.90 Ag -0.02,-0.01
U-ramping                      -32953.98264  1.065     Mn +2.90 Ag -0.02,-0.01

Our DFT code, high-frequency dielectric tensor by linear response in HSE06, polymorph S3, and the hybrid's share of exact exchange
  3.051   -0.139    0.218
 -0.139    2.940    0.246
  0.218    0.246    3.495
3 / trace = 3 / 9.486 = 0.316
Our DFT code warned that the k-mesh looks too coarse for this response.


Starting structure, polymorph S38, as r²SCAN+rVV10 relaxed it
atoms  volume (Å³ an atom)
36     10.150

Our DFT code, linear response in r²SCAN+U, polymorph S38, in a first state, with U in = Ag 4.0 eV, Mn 4.0 eV, cell repeated 2×1×1
Crystal: 72 atoms, lattice volume = 730.812 Å³
Mn (atom 33 and its equivalents): n₀ = 5.0176, χ₀ = -0.3619 eV⁻¹, χ = -0.1153 eV⁻¹, U = 5.910 eV
Ag (atom 34 and its equivalents): n₀ = 9.9772, χ₀ = -0.0036 eV⁻¹, χ = -0.0034 eV⁻¹, U = 12.948 eV

Our DFT code, linear response in r²SCAN+U, polymorph S38, in the lowest state of an earlier search, with U in = Ag 4.0 eV, Mn 5.91 eV, cell repeated 2×1×1
Crystal: 72 atoms, lattice volume = 730.812 Å³
Mn (atom 33 and its equivalents): n₀ = 4.9797, χ₀ = -0.2233 eV⁻¹, χ = -0.0879 eV⁻¹, U = 6.895 eV
Ag (atom 34 and its equivalents): n₀ = 9.9769, χ₀ = -0.0039 eV⁻¹, χ = -0.0037 eV⁻¹, U = 12.705 eV

Our DFT code, linear response in r²SCAN+U, polymorph S38, in the lowest state of the search below, with U in = Ag 4.0 eV, Mn 6.89 eV, cell repeated 2×1×1
Crystal: 72 atoms, lattice volume = 730.812 Å³
Mn (atom 33 and its equivalents): n₀ = 4.9667, χ₀ = -0.1813 eV⁻¹, χ = -0.0832 eV⁻¹, U = 6.499 eV
Ag (atom 34 and its equivalents): n₀ = 9.9768, χ₀ = -0.0039 eV⁻¹, χ = -0.0037 eV⁻¹, U = 12.586 eV

U by element, polymorph S38. The U used comes from the state before the last search, as the mean over that element's sites, and the last column is how far it moves when recalculated in that search's lowest state
element  U used (eV)  from                           change (eV)
Ag       4.0          not calculated: a trial value  no usable value
Mn       6.89         linear response                -0.39

Occupation-matrix control in r²SCAN+U, polymorph S38, Mn with 4 electrons: 9 of 9 starts converged (the shell has 5 high-spin fillings), and the lowest 9 are listed
start                     above lowest (eV an ion)  gap (eV)  moments (μB)
↑ xz yz x2-y2 xy, ↓ none  0.0000                    0.63      O |m| 0.00 to 0.70 Mn +3.11 Ag -0.00,-0.00
↑ z2 xz yz xy, ↓ none     0.0000                    0.63      O |m| 0.00 to 0.70 Mn +3.11 Ag -0.00,-0.00
↑ z2 xz yz x2-y2, ↓ none  0.0000                    0.62      O |m| 0.00 to 0.70 Mn +3.11 Ag -0.00,-0.00
↑ z2 xz x2-y2 xy, ↓ none  0.0000                    0.63      O |m| 0.00 to 0.70 Mn +3.11 Ag -0.00,-0.00
↑ z2 yz x2-y2 xy, ↓ none  0.0000                    0.63      O |m| 0.00 to 0.70 Mn +3.11 Ag -0.00,-0.00
↑ xz yz xy, ↓ xz          0.0000                    0.63      O |m| 0.00 to 0.70 Mn +3.11 Ag -0.00,-0.00
↑ xz yz xy, ↓ yz          0.0000                    0.63      O |m| 0.00 to 0.70 Mn +3.11 Ag -0.00,-0.00
↑ xz xy, ↓ xz xy          1.2894                    1.90      O |m| 0.00 to 0.59 Mn +0.17 Ag +0.00,+0.00
↑ xz yz, ↓ xz yz          4.4341                    0.49      O |m| 0.00 to 0.59 Mn +0.15 Ag +0.00,+0.00

Occupation-matrix control in r²SCAN+U, polymorph S38, Ag with 10 electrons: 1 of 1 starts converged (the shell has 1 high-spin filling), and the lowest 1 are listed
start                                     above lowest (eV an ion)  gap (eV)  moments (μB)
↑ z2 xz yz x2-y2 xy, ↓ z2 xz yz x2-y2 xy  0.0000                    0.63      O |m| 0.00 to 0.70 Mn +3.11 Ag -0.00,-0.00

U-ramping in r²SCAN+U, polymorph S38
share of U  E (eV)        gap (eV)
0           -32956.74163  1.472
0.1         -32956.24796  1.542
0.2         -32955.76072  1.565
0.4         -32954.81004  1.481
0.6         -32953.90678  1.167
0.8         -32953.11365  0.531
1           -32952.5172   0.625

The routes to the ground state at that U, polymorph S38. Each is named for its start, which the run is free to leave. The fillings tried have the nominal charge's count of electrons, or one within an electron of it. Where none of them beat the state that the search began with, an element's lowest filling is that state's
route                          E (eV)        gap (eV)  moments (μB)
lowest of all                  -32952.51722  0.627     O |m| 0.00 to 0.70 Mn +3.11 Ag -0.00,-0.00
each element's lowest filling  -32952.51721  0.627     O |m| 0.00 to 0.70 Mn +3.11 Ag -0.00,-0.00
Our code's search              -32952.51722  0.627     O |m| 0.00 to 0.70 Mn +3.11 Ag -0.00,-0.00
U-ramping                      -32952.5172   0.625     O |m| 0.00 to 0.70 Mn +3.11 Ag -0.00,-0.00

Unlike fillings after relaxation of the cell and atoms in r²SCAN+U+D4, polymorph S38. The spin orders are calculated on filling 1
state      atoms  volume (Å³ an atom)  space group  E (eV)        gap (eV)  moments (μB)
filling 1  36     10.477               Cm           -32956.04262  1.569     O |m| 0.00 to 0.93 Mn +3.64 Ag -0.00,-0.00
filling 2  36     10.371               Cm           -32954.04917  1.934     O |m| 0.00 to 0.75 Mn +0.03 Ag +0.00,+0.00

The same in HSE06+D4, polymorph S38
state      E (eV)        gap (eV)  moments (μB)
filling 1  -32898.91522  2.474     O |m| 0.00 to 0.80 Mn +3.34 Ag -0.00,-0.00
filling 2  -32897.69902  2.952     O |m| 0.00 to 0.69 Mn +0.18 Ag +0.00,+0.00

The primitive cell to which the supercells and wavevectors below refer, and its spins, polymorph S38
a =   0.0254   0.0002  -4.7319  (Å; length 4.732)
b =  -9.4926  -0.0008   0.0334  (Å; length 9.493)
c =  -4.7456   8.3968   0.0163  (Å; length 9.645)
element  fractional position   moment (μB)
Mn       0.9204 0.9996 0.0004  +3.64

Collinear spin orders in r²SCAN+U, polymorph S38: the lowest 5 of 5, each against parallel spins in its own supercell (rows of the matrix on the primitive cell)
supercell    spins  above parallel (meV a primitive cell)  gap (eV)
100/010/002  ud     0.010                                  1.60
100/011/002  ud     0.023                                  1.60
200/010/001  ud     0.033                                  1.62
101/010/002  ud     0.035                                  1.60
101/011/002  ud     0.045                                  1.61

The order that is called the lowest from here on, polymorph S38
uu in 100/010/002

Heisenberg fit, E = −Σ J s·s′ over pairs of unit spins within 10.32 Å, polymorph S38: 5 orders, rms energy 0.031 meV, rms miss of an order that is left out 0.013 meV
pair   distance (Å)  pairs a cell  J (meV)         error (meV)
Mn–Mn  4.73–4.73     1             0.018           0.004
Mn–Mn  9.46–9.46     1             not determined
Mn–Mn  9.49–9.49     1             not determined
Mn–Mn  9.64–9.65     2             not determined

Our DFT code, HSE06, polymorph S38, the lowest order, run in supercell 100/010/002
Crystal: 72 atoms, lattice volume = 754.354 Å³
Magnetization: 6.0000 μB (218.0000 up, 212.0000 down)
Absolute magnetization: 10.3726 μB (∫|ρ↑−ρ↓|, with the PAW one-centre terms)
E sigma→0 (E₀):  -65788.188051 eV

Our DFT code, HSE06, polymorph S38, a rival (ud in 100/010/002), run in supercell 100/010/002
Crystal: 72 atoms, lattice volume = 754.354 Å³
Magnetization: 0.0000 μB (215.0000 up, 215.0000 down)
Absolute magnetization: 10.3720 μB (∫|ρ↑−ρ↓|, with the PAW one-centre terms)
E sigma→0 (E₀):  -65788.188060 eV

That rival above the lowest order, polymorph S38. It is the closest among the orders that fit one supercell with the lowest, kept their moments before the hybrid and differ from it in the fitted pairs' alignments. The hybrid's difference is rounded to a hundredth of a meV
functional  meV a primitive cell
r²SCAN+U    0.010
HSE06       -0.000

No Monte Carlo for polymorph S38, as the fit doesn't determine the couplings: the orders' rms energy is under a tenth of a meV
range of the orders' energies, a spin, over k_B (K): 0.518

The lowest order after its own relaxation in r²SCAN+U+D4, polymorph S38. A supercell has its own k-mesh, so this energy doesn't compare with the primitive cell's
state         atoms  volume (Å³ an atom)  space group  E (eV)       gap (eV)  moments (μB)
lowest order  72     10.477               Cm           -65912.0849  1.569     O |m| 0.00 to 0.93 Mn +3.64,+3.64 Ag -0.00,-0.00,-0.00,-0.00


Our DFT code, the lowest of the runs with spin–orbit coupling, polymorph S38. Fully relativistic potentials give this energy a zero of its own.
  R²SCAN+U gives a shell that isn't half full too little orbital moment, in an f shell by several times, so its orbital and total
  moments here are unreliable
Magnetization: |M| = 5.9972 μB,  M = (+3.5585, +0.0258, +4.8272) μB
E sigma→0 (E₀):  -65872.967420 eV
--- Hubbard shell moments (per corrected site; Tr N in electrons; μ in μ_B) ---
  shell 0 (Mn): Tr N=4.9690  μ_S=(+2.5658, +0.0186, +3.4813)  μ_L=(-0.0073, -0.0001, -0.0102)  μ=(+2.5585, +0.0185, +3.4711)
  shell 1 (Ag): Tr N=9.9810  μ_S=(-0.0005, -0.0000, -0.0007)  μ_L=(-0.0001, +0.0000, -0.0001)  μ=(-0.0006, +0.0000, -0.0008)
  shell 2 (Ag): Tr N=9.9810  μ_S=(-0.0005, -0.0000, -0.0007)  μ_L=(-0.0001, -0.0000, -0.0001)  μ=(-0.0006, -0.0000, -0.0008)
  shell 3 (Mn): Tr N=4.9690  μ_S=(+2.5658, +0.0186, +3.4813)  μ_L=(-0.0073, -0.0001, -0.0102)  μ=(+2.5585, +0.0185, +3.4711)
  shell 4 (Ag): Tr N=9.9810  μ_S=(-0.0005, -0.0000, -0.0007)  μ_L=(-0.0001, +0.0000, -0.0001)  μ=(-0.0006, +0.0000, -0.0008)
  (the other shells' lines are left out)

Our DFT code, high-frequency dielectric tensor by linear response in HSE06, polymorph S38, and the hybrid's share of exact exchange
  2.951   -0.000   -0.097
 -0.000    2.784   -0.000
 -0.097   -0.000    2.550
3 / trace = 3 / 8.286 = 0.362

On the structure relaxed in r2SCAN+EpsX+D4, polymorph S38 (72 atoms, Cm, 10.202 Å³ an atom). The gaps are between the points of a coarse k-mesh, and so are upper limits
method and order                E (eV)        gap (eV)  net moment (μB)  moments (μB)
r2SCAN+EpsX+D4, lowest order    -65891.67388  5.398     6.0              O |m| 0.00 to 0.77 Mn +3.24,+3.24 Ag -0.00,-0.00,-0.00,-0.00
r2SCAN+EpsX+D4, parallel spins  -65891.67388  5.398     6.0              O |m| 0.00 to 0.77 Mn +3.24,+3.24 Ag -0.00,-0.00,-0.00,-0.00
HSE06+D4, lowest order          -65798.15203  2.51      6.0              O |m| 0.00 to 0.70 Mn +3.12,+3.12 Ag -0.00,-0.00,-0.00,-0.00

The lowest order's own cell after that relaxation, and its moments over 0.3 μB, polymorph S38
a =   0.0170   0.0003  -4.6935  (Å; length 4.694)
b =  -9.4125  -0.0011   0.0168  (Å; length 9.412)
c =   0.0019  16.6279  -0.0011  (Å; length 16.628)
element  fractional position   moment (μB)
O        0.6532 0.6288 0.5002  -0.77
Mn       0.9140 0.9935 0.0002  +3.24
O        0.6532 0.1288 0.0002  -0.77
Mn       0.9140 0.4935 0.5002  +3.24

Starting structure, polymorph S5, as r²SCAN+rVV10 relaxed it
atoms  volume (Å³ an atom)
36     11.019

Our DFT code, linear response in r²SCAN+U, polymorph S5, in a first state, with U in = Ag 4.0 eV, Mn 4.0 eV, cell repeated 1×1×1
Crystal: 36 atoms, lattice volume = 396.676 Å³
Mn (atom 33 and its equivalents): n₀ = 4.8801, χ₀ = -0.3104 eV⁻¹, χ = -0.1096 eV⁻¹, U = 5.875 eV
Ag (atom 34 and its equivalents): n₀ = 9.9651, χ₀ = -0.0088 eV⁻¹, χ = -0.0080 eV⁻¹, U = 9.369 eV
Ag (atom 35 and its equivalents): n₀ = 9.9671, χ₀ = -0.0067 eV⁻¹, χ = -0.0063 eV⁻¹, U = 10.273 eV

Mean energy of the shell's filled levels (eV), polymorph S5, and the U at which r²SCAN+U meets HSE06: U in + (HSE06 − at U in) / (at U in + 1 − at U in)
element  measured from                      HSE06  at U in  at U in + 1  U (eV)
Ag       the mean of the filled O p levels  3.393  1.77     1.297        0.56

Our DFT code, linear response in r²SCAN+U, polymorph S5, in the lowest state of an earlier search, with U in = Ag 0.56 eV, Mn 5.88 eV, cell repeated 1×1×1
Crystal: 36 atoms, lattice volume = 396.676 Å³
Mn (atom 33 and its equivalents): n₀ = 4.8587, χ₀ = -0.2865 eV⁻¹, χ = -0.1022 eV⁻¹, U = 6.076 eV
Ag (atom 34 and its equivalents): n₀ = 9.9289, χ₀ = -0.0507 eV⁻¹, χ = -0.0363 eV⁻¹, U = 6.740 eV
Ag (atom 35 and its equivalents): n₀ = 9.9476, χ₀ = -0.0215 eV⁻¹, χ = -0.0181 eV⁻¹, U = 7.992 eV

Our DFT code, linear response in r²SCAN+U, polymorph S5, in the lowest state of an earlier search, with U in = Ag 7.37 eV, Mn 6.08 eV, cell repeated 1×1×1
Crystal: 36 atoms, lattice volume = 396.676 Å³
Mn (atom 33 and its equivalents): n₀ = 4.8472, χ₀ = -0.2707 eV⁻¹, χ = -0.1024 eV⁻¹, U = 6.059 eV
Ag (atom 34 and its equivalents): n₀ = 9.9739, χ₀ = -0.0049 eV⁻¹, χ = -0.0047 eV⁻¹, U = 11.013 eV
Ag (atom 35 and its equivalents): n₀ = 9.9749, χ₀ = -0.0041 eV⁻¹, χ = -0.0039 eV⁻¹, U = 11.640 eV
